# A search for the easiest sulfiding for S10: K4TaNbVSbO12

Its self-consistent runs, the preliminary ones and those for corrections included. Energies and band edges depend on the cutoff and k-points, and different programs and functionals share no zero
| Program | Functional | Cutoff (eV) | Cell | Å³/atom | k-points | Energy (eV) | Pressure (GPa) | Largest force (eV/Å) |
| --- | --- | --- | --- | --- | --- | --- | --- | --- |
| VASP | r2scan+rvv10 (spin) | 500 | K1Nb1O3 | 13.095 | 16 | −65.56003 |  | 0.2388 |
| VASP | r2scan+rvv10 | 600 | K1Nb1O3 | 12.877 | 12 | −65.57891 | 0.092 | 0.0191 |
| VASP | r2scan+rvv10 | 600 | K1Nb1O3 | 12.877 | 58 | −65.58123 | 0.086 | 0.0523 |
| VASP | r2scan+rvv10 (spin) | 500 | K12Sb12O36 | 14.912 | 4 | −719.39823 |  | 0.0498 |
| VASP | r2scan+rvv10 | 600 | K12Sb12O36 | 14.711 | 2 | −719.47363 | 0.028 | 0.0073 |
| VASP | r2scan+rvv10 | 600 | K12Sb12O36 | 14.711 | 6 | −719.48743 | −0.072 | 0.0044 |
| VASP | r2scan+rvv10 (spin) | 500 | K1Ta1O3 | 12.738 | 10 | −91.10489 |  | 0.0000 |
| VASP | r2scan+rvv10 | 600 | K1Ta1O3 | 12.627 | 8 | −91.10720 | 0.061 | 0.0000 |
| VASP | r2scan+rvv10 | 600 | K1Ta1O3 | 12.627 | 28 | −91.11709 | 0.030 | 0.0000 |
| VASP | r2scan+rvv10 (spin) | 500 | K4V4O12 | 15.663 | 8 | −216.45927 |  | 0.6091 |
| VASP | r2scan+rvv10 | 600 | K4V4O12 | 15.178 | 6 | −216.59901 | −0.028 | 0.0071 |
| VASP | r2scan+rvv10 | 600 | K4V4O12 | 15.178 | 22 | −216.59819 | −0.026 | 0.0101 |
| VASP | r2scan+rvv10 | 600 | S1H2 | 650.000 | 1 | −14.82476 | −0.001 | 0.0001 |
| VASP | r2scan+rvv10 | 600 | O1H2 | 650.000 | 1 | −15.06425 | −0.002 | 0.0013 |
| VASP | r2scan+rvv10 | 600 | O1H2 | 650.000 | 1 | −15.06427 | −0.002 | 0.0012 |
| VASP | r2scan+rvv10 (spin) | 500 | Sb8O12 | 16.799 | 8 | −300.57748 |  | 0.0782 |
| VASP | r2scan+rvv10 | 600 | Sb8O12 | 16.340 | 6 | −300.61836 | 0.065 | 0.0147 |
| VASP | r2scan+rvv10 | 600 | Sb8O12 | 16.340 | 18 | −300.62716 | 0.057 | 0.0150 |
| VASP | r2scan+rvv10 (spin) | 500 | K8S4O16 | 15.361 | 6 | −247.31934 |  | 0.0981 |
| VASP | r2scan+rvv10 | 600 | K8S4O16 | 14.867 | 5 | −247.46121 | 0.055 | 0.0065 |
| VASP | r2scan+rvv10 | 600 | K8S4O16 | 14.867 | 16 | −247.46129 | 0.018 | 0.0074 |
| VASP | r2scan+rvv10 (spin) | 500 | K20V12O40 | 17.578 | 3 | −765.07786 |  | 0.4956 |
| VASP | r2scan+rvv10 | 600 | K20V12O40 | 16.785 | 3 | −765.67787 | 0.011 | 0.0083 |
| VASP | r2scan+rvv10 | 600 | K20V12O40 | 16.785 | 6 | −765.68182 | 0.005 | 0.0074 |
| VASP | r2scan+rvv10 (spin) | 500 | K2Sb2S4 | 29.940 | 9 | −105.21093 |  | 0.0410 |
| VASP | r2scan+rvv10 | 600 | K2Sb2S4 | 28.444 | 8 | −105.27331 | 0.047 | 0.0243 |
| VASP | r2scan+rvv10 | 600 | K2Sb2S4 | 28.444 | 33 | −105.24711 | 0.147 | 0.0055 |
| VASP | r2scan+rvv10 (spin) | 500 | K2Sb10O16 | 17.871 | 7 | −404.52740 |  | 0.1404 |
| VASP | r2scan+rvv10 | 600 | K2Sb10O16 | 17.265 | 6 | −404.63274 | −0.047 | 0.0174 |
| VASP | r2scan+rvv10 | 600 | K2Sb10O16 | 17.265 | 26 | −404.62652 | −0.086 | 0.0178 |
| VASP | r2scan+rvv10 (spin) | 500 | K4V2O7 | 17.399 | 9 | −137.06813 |  | 0.3905 |
| VASP | r2scan+rvv10 | 600 | K4V2O7 | 16.901 | 8 | −137.15319 | 0.005 | 0.0254 |
| VASP | r2scan+rvv10 | 600 | K4V2O7 | 16.901 | 33 | −137.15319 | 0.015 | 0.0247 |
| VASP | r2scan+rvv10 (spin) | 500 | O10K2V4 | 14.502 | 10 | −179.10755 |  | 0.7297 |
| VASP | r2scan+rvv10 (spin) | 600 | O10K2V4 | 13.522 | 10 | −179.28473 | 0.030 | 0.0244 |
| VASP | r2scan+rvv10 (spin) | 600 | O10K2V4 | 13.420 | 10 | −179.28514 | 0.002 | 0.0060 |
| VASP | r2scan+rvv10 (spin) | 600 | O10K2V4 | 13.420 | 30 | −179.28526 | 0.061 | 0.0045 |
| VASP | r2scan+rvv10 | 500 | O10K2V4 | 13.420 | 16 | −178.77411 |  | 0.4647 |
| VASP | r2scan+rvv10 (spin) | 500 | O10K2V4 | 13.420 | 16 | −179.21669 |  | 0.0223 |
| VASP | r2scan+rvv10 (spin) | 500 | O10K2V4 | 13.420 | 16 | −179.19244 |  | 0.0322 |
| VASP | r2scan+rvv10 (spin) | 500 | O10K2V4 | 13.420 | 16 | −178.82837 |  | 0.4753 |
| VASP | r2scan+rvv10 (spin) | 500 | O10K2V4 | 13.420 | 16 | −178.77411 |  | 0.4649 |
| VASP | r2scan+rvv10 (spin) | 500 | O20K4V8 | 13.420 | 10 | −357.64005 |  | 0.4797 |
| VASP | r2scan+rvv10 (spin) | 500 | O10K2V4 | 13.420 | 16 | −179.21385 |  | 0.0169 |
| VASP | r2scan+rvv10 (spin) | 500 | O20K4V8 | 13.420 | 10 | −358.42776 |  | 0.0245 |
| VASP | r2scan+rvv10 | 600 | O10K2V4 | 13.358 | 10 | −178.85007 | −0.019 | 0.0201 |
| VASP | r2scan+rvv10 | 600 | O10K2V4 | 13.383 | 15 | −178.84473 | −0.001 | 0.0289 |
| VASP | r2scan+rvv10 (spin) | 600 | O20K4V8 | 13.406 | 8 | −358.57070 | 0.053 | 0.0203 |
| VASP | r2scan+rvv10 (spin) | 600 | O10K2V4 | 13.420 | 27 | −179.28534 | 0.063 | 0.0047 |
| VASP | r2scan+rvv10 (spin) | 500 | O10K2V4 | 14.502 | 22 | −179.10735 |  | 0.7319 |
| VASP | r2scan+rvv10 (spin) | 500 | O10K2V4 | 14.502 | 22 | −179.08171 |  | 0.7381 |
| VASP | r2scan+rvv10 (spin) | 500 | O10K2V4 | 14.502 | 22 | −179.08172 |  | 0.7399 |
| VASP | r2scan+rvv10 (spin) | 500 | O20K4V8 | 14.502 | 16 | −358.27368 |  | 0.7446 |
| VASP | r2scan+rvv10 (spin) | 600 | O20K4V8 | 13.492 | 7 | −358.64392 | 0.044 | 0.0289 |
| VASP | r2scan+rvv10 (spin) | 600 | O20K4V8 | 13.436 | 7 | −358.64492 | 0.007 | 0.0118 |
| VASP | r2scan+rvv10 (spin) | 500 | K4Sb8S14 | 28.452 | 4 | −362.07371 |  | 0.1227 |
| VASP | r2scan+rvv10 | 600 | K4Sb8S14 | 26.887 | 4 | −362.27025 | −0.008 | 0.0119 |
| VASP | r2scan+rvv10 | 600 | K4Sb8S14 | 26.887 | 12 | −362.26813 | 0.053 | 0.0132 |
| VASP | r2scan+rvv10 (spin) | 500 | K4Ta3Nb1O12 | 12.767 | 5 | −338.87024 |  | 0.0249 |
| VASP | r2scan+rvv10 | 600 | K4Ta3Nb1O12 | 12.642 | 4 | −338.79997 | 0.046 | 0.0093 |
| VASP | r2scan+rvv10 | 600 | K4Ta3Nb1O12 | 12.642 | 16 | −338.89680 | 0.005 | 0.0047 |
| VASP | r2scan+rvv10 (spin) | 500 | K2Ta1Nb1O6 | 12.782 | 12 | −156.63288 |  | 0.0736 |
| VASP | r2scan+rvv10 | 600 | K2Ta1Nb1O6 | 12.655 | 9 | −156.63969 | 0.014 | 0.0073 |
| VASP | r2scan+rvv10 | 600 | K2Ta1Nb1O6 | 12.655 | 30 | −156.66327 | 0.000 | 0.0042 |
| VASP | r2scan+rvv10 (spin) | 500 | K6Sb14S6O18 | 23.307 | 6 | −613.84063 |  | 0.1530 |
| VASP | r2scan+rvv10 | 600 | K6Sb14S6O18 | 22.646 | 4 | −613.98732 | 0.037 | 0.0263 |
| VASP | r2scan+rvv10 | 600 | K6Sb14S6O18 | 22.646 | 12 | −613.99424 | 0.043 | 0.0236 |
